# Ordering by a cluster expansion and Monte Carlo: KTl2Zn12Ag6Au3F36

DFT here is VASP in r²SCAN+rVV10.

## The cells

The lattice of KTl2Zn12Ag6Au3F36 (F2), in its primitive cell (Å, degrees and fractional coordinates), with the shared sites' fillings K 0.0833, Ag 0.5, Au 0.25, Tl 0.167
C2/m; a 7.971, b 7.980, c 13.202, α 107.6, β 107.3, γ 90.0
K/Ag/Au/Tl 0.169 0.167 0.334
K/Ag/Au/Tl 0.169 0.666 0.333
K/Ag/Au/Tl 0.336 0.834 0.667
K/Ag/Au/Tl 0.000 0.000 0.000
Zn 0.000 0.000 0.500
Zn 0.331 0.836 0.167
Zn 0.831 0.335 0.166
Zn 0.831 0.832 0.166
F 0.230 0.264 0.001
F 0.892 0.403 0.333
F 0.433 0.914 0.333
F 0.108 0.070 0.667
F 0.974 0.257 0.514
F 0.473 0.753 0.507
F 0.247 0.033 0.492
F 0.575 0.797 0.157
F 0.753 0.542 0.508
F 0.085 0.300 0.177
F 0.361 0.082 0.165
F 0.862 0.585 0.170
K/Ag/Au/Tl 0.500 0.500 0.000
K/Ag/Au/Tl 0.500 0.000 0.000
K/Ag/Au/Tl 0.664 0.166 0.333
K/Ag/Au/Tl 0.334 0.333 0.666
Zn 0.331 0.331 0.167
Zn 0.669 0.164 0.833
Zn 0.169 0.665 0.834
Zn 0.169 0.168 0.834
F 0.567 0.581 0.667
F 0.230 0.736 0.001
F 0.770 0.264 0.999
F 0.433 0.419 0.333
F 0.288 0.588 0.177
F 0.783 0.077 0.154
F 0.575 0.359 0.157
F 0.915 0.124 0.823
F 0.085 0.876 0.177
F 0.425 0.641 0.843
F 0.712 0.412 0.823
F 0.217 0.923 0.846
K/Ag/Au/Tl 0.831 0.833 0.666
K/Ag/Au/Tl 0.831 0.334 0.667
K/Ag/Au/Tl 0.000 0.500 0.000
K/Ag/Au/Tl 0.666 0.667 0.334
Zn 0.669 0.669 0.833
Zn 0.000 0.500 0.500
Zn 0.500 0.000 0.500
Zn 0.500 0.500 0.500
F 0.892 0.930 0.333
F 0.567 0.086 0.667
F 0.108 0.597 0.667
F 0.770 0.736 0.999
F 0.639 0.918 0.835
F 0.138 0.415 0.830
F 0.915 0.700 0.823
F 0.247 0.458 0.492
F 0.425 0.203 0.843
F 0.753 0.967 0.508
F 0.026 0.743 0.486
F 0.527 0.247 0.493

The last line of VASP's OSZICAR on the fine mesh, in eV for the primitive cell
F2-1, 60 atoms: 1 F= -.70186714E+03 E0= -.70186714E+03  d E =-.175589E-70
O2, 60 atoms: 1 F= -.70179925E+03 E0= -.70179925E+03  d E =-.123115-104
O3, 60 atoms: 1 F= -.70179163E+03 E0= -.70179163E+03  d E =-.243988E-97
F2-128, 60 atoms: 1 F= -.70176482E+03 E0= -.70176482E+03  d E =-.397253E-55
O5, 60 atoms: 1 F= -.70165983E+03 E0= -.70165983E+03  d E =-.338188-129
O6, 60 atoms: 1 F= -.70164533E+03 E0= -.70164533E+03  d E =-.325501E-94
O7, 60 atoms: 1 F= -.70164223E+03 E0= -.70164223E+03  d E =-.132499E-63
F2-434, 60 atoms: 1 F= -.70162393E+03 E0= -.70162393E+03  d E =-.321933E-66
O9, 60 atoms: 1 F= -.70162333E+03 E0= -.70162333E+03  d E =-.187016E-11
O10, 60 atoms: 1 F= -.70161690E+03 E0= -.70161690E+03  d E =-.275366E-56
O11, 60 atoms: 1 F= -.70160749E+03 E0= -.70160749E+03  d E =-.101915E-67
O12, 60 atoms: 1 F= -.70160702E+03 E0= -.70160702E+03  d E =-.120889E-18
O13, 60 atoms: 1 F= -.70160168E+03 E0= -.70160168E+03  d E =-.969801E-56
O14, 60 atoms: 1 F= -.70158456E+03 E0= -.70158456E+03  d E =-.271758-104

Orderings in DFT, in meV per atom from the lowest. Those without an earlier name are named O with their rank
| Ordering | Atoms | Space group | Volume (Å³/atom) | Gap in r²SCAN+rVV10 (eV) | DFT | Predicted with it left out |
| --- | --- | --- | --- | --- | --- | --- |
| F2-1 | 60 | Cm | 12.66 | 1.976 | 0.00 | 2.26 |
| O2 | 60 | P1 | 12.65 | 1.949 | 1.13 | 0.63 |
| O3 | 60 | P1 | 12.65 | 1.981 | 1.26 | 3.05 |
| F2-128 | 60 | P-1 | 12.66 | 1.782 | 1.71 | 2.65 |
| O5 | 60 | P1 | 12.66 | 1.996 | 3.46 | 3.21 |
| O6 | 60 | P1 | 12.66 | 1.860 | 3.70 | 4.02 |
| O7 | 60 | P1 | 12.65 | 1.997 | 3.75 | 3.86 |
| F2-434 | 60 | P1 | 12.65 | 1.926 | 4.05 | 4.15 |
| O9 | 60 | P1 | 12.66 | 1.960 | 4.06 | 2.89 |
| O10 | 60 | P1 | 12.65 | 1.857 | 4.17 | 3.00 |
| O11 | 60 | Cm | 12.67 | 1.708 | 4.33 | 3.50 |
| O12 | 60 | P1 | 12.65 | 1.981 | 4.34 | 3.41 |
| O13 | 60 | P1 | 12.65 | 1.768 | 4.42 | 3.98 |
| O14 | 60 | P1 | 12.65 | 1.861 | 4.71 | 3.75 |

## The lowest new orderings as DFT relaxed them

O2: a 7.910, b 8.049, c 13.222, α 108.2, β 107.4, γ 90.0
Ag 0.824 0.826 0.666
Au 0.832 0.334 0.666
Ag 0.648 0.175 0.333
Tl 1.000 0.001 0.001
Zn 0.997 0.502 0.500
Zn 0.675 0.671 0.834
Zn 0.174 0.171 0.832
Zn 0.176 0.667 0.834
F 0.791 0.281 0.999
F 0.134 0.053 0.669
F 0.562 0.596 0.665
F 0.893 0.363 0.335
F 0.026 0.738 0.475
F 0.516 0.246 0.494
F 0.755 0.543 0.513
F 0.426 0.638 0.833
F 0.230 0.030 0.477
F 0.917 0.112 0.811
F 0.646 0.920 0.829
F 0.146 0.415 0.825
Au 0.501 0.500 1.000
Au 0.502 1.000 1.000
Ag 0.345 0.827 0.667
Tl 0.666 0.665 0.335
Zn 0.676 0.169 0.832
Zn 0.327 0.330 0.165
Zn 0.830 0.827 0.168
Zn 0.829 0.335 0.167
F 0.448 0.921 0.333
F 0.791 0.716 0.999
F 0.215 0.267 0.999
F 0.539 0.077 0.667
F 0.717 0.404 0.803
F 0.255 0.939 0.864
F 0.442 0.249 0.861
F 0.085 0.306 0.187
F 0.919 0.704 0.817
F 0.565 0.755 0.135
F 0.289 0.586 0.175
F 0.753 0.057 0.132
Ag 0.177 0.171 0.334
Ag 0.177 0.666 0.335
Ag 0.009 0.499 0.998
K 0.331 0.336 0.665
Zn 0.327 0.830 0.167
Zn 0.997 0.998 0.500
Zn 0.496 0.500 0.501
Zn 0.497 0.002 0.502
F 0.110 0.627 0.667
F 0.424 0.413 0.334
F 0.869 0.960 0.333
F 0.215 0.736 0.000
F 0.356 0.082 0.174
F 0.883 0.594 0.192
F 0.088 0.880 0.193
F 0.761 0.969 0.524
F 0.579 0.349 0.164
F 0.237 0.454 0.490
F 0.966 0.267 0.538
F 0.452 0.750 0.495
Energy 1.13 meV per atom.

O3: a 8.008, b 8.008, c 13.162, α 108.3, β 107.6, γ 90.1
Ag 0.844 0.829 0.665
K 0.838 0.336 0.664
Au 0.669 0.165 0.335
Ag 0.005 0.999 0.000
Zn 0.002 0.497 0.500
Zn 0.670 0.674 0.832
Zn 0.166 0.172 0.833
Zn 0.169 0.670 0.835
F 0.776 0.202 0.998
F 0.139 0.097 0.668
F 0.572 0.531 0.666
F 0.901 0.437 0.334
F 0.034 0.759 0.517
F 0.534 0.230 0.462
F 0.759 0.538 0.516
F 0.423 0.654 0.833
F 0.247 0.023 0.475
F 0.905 0.126 0.804
F 0.621 0.910 0.802
F 0.146 0.416 0.826
Au 0.498 0.501 0.998
Tl 0.494 0.001 0.999
Ag 0.326 0.823 0.666
Ag 0.677 0.654 0.335
Zn 0.673 0.170 0.831
Zn 0.327 0.329 0.167
Zn 0.829 0.826 0.166
Zn 0.826 0.328 0.164
F 0.452 0.862 0.331
F 0.773 0.798 0.002
F 0.222 0.216 0.999
F 0.554 0.144 0.668
F 0.749 0.437 0.865
F 0.190 0.915 0.817
F 0.443 0.245 0.867
F 0.083 0.295 0.183
F 0.908 0.699 0.815
F 0.556 0.755 0.133
F 0.250 0.563 0.133
F 0.795 0.092 0.201
Ag 0.164 0.172 0.336
Tl 0.163 0.668 0.336
Au 0.999 0.500 0.998
Ag 0.321 0.344 0.666
Zn 0.325 0.831 0.169
Zn 0.005 0.000 0.501
Zn 0.504 0.504 0.501
Zn 0.506 0.999 0.502
F 0.102 0.574 0.666
F 0.432 0.462 0.333
F 0.879 0.884 0.335
F 0.222 0.784 0.001
F 0.349 0.086 0.184
F 0.844 0.576 0.161
F 0.086 0.880 0.190
F 0.767 0.991 0.530
F 0.574 0.351 0.163
F 0.252 0.460 0.489
F 0.991 0.248 0.501
F 0.492 0.770 0.534
Energy 1.26 meV per atom.

## Every temperature

Canonical Monte Carlo (mchammer), cooling 16 boxes of 6×6×4 cells with 1728 shared sites, for about 60 kept sweeps at each temperature. Energies are from the lowest ordering in DFT, and ± is the standard error over the boxes. Vibrations are left out. The random limit, as the mean of 60 random fillings of one box, has 4.36 meV per atom (its height over that ordering's fitted energy varies by ± 1.26 over refits), and an entropy of 0.2398 k per atom, from which the rest is integrated. Its error grows on cooling, and can take it below zero
| T (K) | Energy (meV/atom) | Heat capacity (k per shared site) | Entropy (k/atom) | Free energy (meV/atom) |
| --- | --- | --- | --- | --- |
| 40000 | 4.34 ± 0.00 | 0.000 ± 0.000 | 0.2398 | −822.12 |
| 16000 | 4.34 ± 0.00 | 0.000 ± 0.000 | 0.2398 | −326.24 |
| 9000 | 4.32 ± 0.00 | 0.000 ± 0.000 | 0.2397 | −181.62 |
| 6000 | 4.30 ± 0.00 | 0.001 ± 0.000 | 0.2397 | −119.64 |
| 4000 | 4.28 ± 0.00 | 0.001 ± 0.000 | 0.2397 | −78.33 |
| 3000 | 4.25 ± 0.00 | 0.002 ± 0.000 | 0.2396 | −57.68 |
| 2400 | 4.22 ± 0.00 | 0.004 ± 0.000 | 0.2394 | −45.30 |
| 2000 | 4.18 ± 0.00 | 0.005 ± 0.000 | 0.2392 | −37.05 |
| 1700 | 4.15 ± 0.00 | 0.007 ± 0.000 | 0.2390 | −30.87 |
| 1450 | 4.11 ± 0.00 | 0.010 ± 0.001 | 0.2388 | −25.72 |
| 1200 | 4.05 ± 0.00 | 0.015 ± 0.001 | 0.2382 | −20.58 |
| 1050 | 4.01 ± 0.00 | 0.022 ± 0.001 | 0.2378 | −17.50 |
| 900 | 3.94 ± 0.00 | 0.027 ± 0.002 | 0.2370 | −14.44 |
| 780 | 3.86 ± 0.00 | 0.043 ± 0.002 | 0.2358 | −11.99 |
| 680 | 3.78 ± 0.00 | 0.061 ± 0.003 | 0.2345 | −9.96 |
| 600 | 3.68 ± 0.00 | 0.076 ± 0.005 | 0.2327 | −8.35 |
| 520 | 3.53 ± 0.00 | 0.121 ± 0.009 | 0.2296 | −6.76 |
| 450 | 3.35 ± 0.00 | 0.174 ± 0.010 | 0.2253 | −5.39 |
| 390 | 3.13 ± 0.00 | 0.222 ± 0.011 | 0.2193 | −4.23 |
| 340 | 2.86 ± 0.01 | 0.347 ± 0.025 | 0.2107 | −3.31 |
| 300 | 2.58 ± 0.00 | 0.458 ± 0.030 | 0.2003 | −2.60 |
| 260 | 2.19 ± 0.01 | 0.587 ± 0.035 | 0.1842 | −1.93 |
| 251 | 2.09 ± 0.00 | 0.646 ± 0.038 | 0.1795 | −1.79 |
| 241 | 1.97 ± 0.00 | 0.646 ± 0.027 | 0.1738 | −1.64 |
| 232 | 1.86 ± 0.00 | 0.687 ± 0.022 | 0.1687 | −1.51 |
| 225 | 1.78 ± 0.00 | 0.752 ± 0.038 | 0.1643 | −1.41 |
| 212 | 1.60 ± 0.00 | 0.772 ± 0.040 | 0.1550 | −1.23 |
| 203 | 1.47 ± 0.00 | 0.801 ± 0.032 | 0.1475 | −1.11 |
| 195 | 1.36 ± 0.01 | 0.756 ± 0.040 | 0.1411 | −1.01 |
| 183 | 1.18 ± 0.00 | 0.793 ± 0.065 | 0.1300 | −0.87 |
| 174 | 1.05 ± 0.01 | 0.808 ± 0.043 | 0.1214 | −0.77 |
| 170 | 0.99 ± 0.00 | 0.784 ± 0.065 | 0.1175 | −0.73 |
| 164 | 0.90 ± 0.00 | 0.723 ± 0.046 | 0.1110 | −0.67 |
| 154 | 0.76 ± 0.01 | 0.752 ± 0.067 | 0.1010 | −0.58 |
| 145 | 0.65 ± 0.01 | 0.548 ± 0.045 | 0.0923 | −0.51 |
| 125 | 0.40 ± 0.01 | 0.410 ± 0.040 | 0.0710 | −0.36 |
| 105 | 0.22 ± 0.01 | 0.207 ± 0.025 | 0.0523 | −0.26 |
| 90 | 0.12 ± 0.00 | 0.143 ± 0.030 | 0.0410 | −0.20 |
| 75 | 0.07 ± 0.00 | 0.091 ± 0.012 | 0.0337 | −0.15 |
| 62 | 0.04 ± 0.00 | 0.038 ± 0.011 | 0.0290 | −0.11 |
| 50 | 0.03 ± 0.00 | 0.022 ± 0.006 | 0.0253 | −0.08 |
| 40 | 0.02 ± 0.00 | 0.012 ± 0.004 | 0.0235 | −0.06 |

Order of K/Ag/Au/Tl in those boxes. α is the Warren–Cowley parameter of a shell, with its number of neighbours: negative where unlike neighbours are commoner than by chance. The strongest wave's share of the occupations' variance, and the correlation beyond a quarter of the box along each axis (a root mean square), are near 0 without long-range order. Both leave out the order that comes from each element's preference for kinds of site, which the next table has, so they are also 0 in a crystal that is fully ordered in that way
| T (K) | α at 3.99 Å (6) | α at 5.64 Å (12) | α at 6.91 Å (8) | α at 7.97 Å (6) | α at 8.91 Å (24) | Strongest wave | Far along a | Far along b | Far along c |
| --- | --- | --- | --- | --- | --- | --- | --- | --- | --- |
| 40000 | 0.001 | 0.000 | −0.001 | 0.000 | −0.001 | 0.021 | 0.02 | 0.02 | 0.02 |
| 16000 | −0.001 | 0.000 | −0.001 | −0.001 | 0.000 | 0.021 | 0.02 | 0.02 | 0.02 |
| 9000 | −0.001 | 0.000 | 0.000 | −0.001 | −0.001 | 0.021 | 0.02 | 0.02 | 0.02 |
| 6000 | 0.002 | −0.001 | −0.001 | 0.000 | −0.001 | 0.021 | 0.02 | 0.02 | 0.02 |
| 4000 | 0.002 | −0.001 | −0.001 | −0.001 | 0.000 | 0.021 | 0.02 | 0.02 | 0.02 |
| 3000 | 0.004 | 0.000 | 0.000 | 0.000 | −0.001 | 0.021 | 0.02 | 0.02 | 0.02 |
| 2400 | 0.005 | 0.000 | −0.001 | 0.000 | −0.001 | 0.021 | 0.02 | 0.02 | 0.02 |
| 2000 | 0.005 | −0.001 | 0.000 | 0.000 | −0.001 | 0.021 | 0.02 | 0.02 | 0.02 |
| 1700 | 0.006 | 0.000 | −0.001 | 0.001 | −0.001 | 0.021 | 0.02 | 0.02 | 0.02 |
| 1450 | 0.006 | −0.001 | −0.001 | 0.001 | −0.001 | 0.021 | 0.02 | 0.02 | 0.02 |
| 1200 | 0.008 | −0.001 | 0.000 | 0.004 | −0.001 | 0.021 | 0.02 | 0.02 | 0.02 |
| 1050 | 0.008 | −0.002 | 0.000 | 0.005 | −0.002 | 0.021 | 0.02 | 0.02 | 0.02 |
| 900 | 0.010 | −0.003 | 0.002 | 0.007 | −0.002 | 0.021 | 0.02 | 0.02 | 0.02 |
| 780 | 0.010 | −0.003 | 0.001 | 0.009 | −0.002 | 0.021 | 0.02 | 0.02 | 0.02 |
| 680 | 0.011 | −0.004 | 0.002 | 0.012 | −0.002 | 0.021 | 0.02 | 0.02 | 0.02 |
| 600 | 0.013 | −0.005 | 0.002 | 0.017 | −0.003 | 0.021 | 0.02 | 0.02 | 0.02 |
| 520 | 0.014 | −0.008 | 0.005 | 0.024 | −0.004 | 0.021 | 0.02 | 0.02 | 0.02 |
| 450 | 0.015 | −0.012 | 0.008 | 0.037 | −0.006 | 0.021 | 0.02 | 0.02 | 0.02 |
| 390 | 0.015 | −0.018 | 0.014 | 0.055 | −0.009 | 0.021 | 0.02 | 0.02 | 0.02 |
| 340 | 0.016 | −0.024 | 0.022 | 0.083 | −0.015 | 0.021 | 0.02 | 0.02 | 0.02 |
| 300 | 0.016 | −0.032 | 0.033 | 0.115 | −0.021 | 0.021 | 0.02 | 0.02 | 0.02 |
| 260 | 0.004 | −0.048 | 0.066 | 0.170 | −0.036 | 0.021 | 0.02 | 0.02 | 0.02 |
| 251 | −0.001 | −0.054 | 0.081 | 0.189 | −0.041 | 0.020 | 0.02 | 0.02 | 0.02 |
| 241 | −0.008 | −0.061 | 0.098 | 0.212 | −0.048 | 0.020 | 0.02 | 0.02 | 0.02 |
| 232 | −0.016 | −0.067 | 0.117 | 0.232 | −0.054 | 0.020 | 0.02 | 0.02 | 0.02 |
| 225 | −0.022 | −0.073 | 0.131 | 0.250 | −0.060 | 0.020 | 0.02 | 0.02 | 0.02 |
| 212 | −0.038 | −0.086 | 0.170 | 0.290 | −0.073 | 0.019 | 0.02 | 0.02 | 0.02 |
| 203 | −0.055 | −0.097 | 0.208 | 0.324 | −0.086 | 0.019 | 0.02 | 0.02 | 0.02 |
| 195 | −0.069 | −0.107 | 0.241 | 0.353 | −0.097 | 0.019 | 0.02 | 0.02 | 0.02 |
| 183 | −0.094 | −0.126 | 0.303 | 0.406 | −0.116 | 0.017 | 0.02 | 0.02 | 0.02 |
| 174 | −0.115 | −0.140 | 0.353 | 0.448 | −0.132 | 0.016 | 0.02 | 0.01 | 0.01 |
| 170 | −0.124 | −0.147 | 0.376 | 0.466 | −0.139 | 0.015 | 0.01 | 0.01 | 0.01 |
| 164 | −0.138 | −0.158 | 0.415 | 0.498 | −0.151 | 0.014 | 0.01 | 0.01 | 0.01 |
| 154 | −0.161 | −0.175 | 0.474 | 0.548 | −0.170 | 0.013 | 0.01 | 0.01 | 0.01 |
| 145 | −0.178 | −0.189 | 0.521 | 0.588 | −0.184 | 0.011 | 0.01 | 0.01 | 0.01 |
| 125 | −0.219 | −0.223 | 0.636 | 0.687 | −0.220 | 0.009 | 0.01 | 0.01 | 0.01 |
| 105 | −0.245 | −0.247 | 0.714 | 0.759 | −0.245 | 0.007 | 0.01 | 0.01 | 0.01 |
| 90 | −0.259 | −0.260 | 0.755 | 0.799 | −0.259 | 0.007 | 0.01 | 0.01 | 0.01 |
| 75 | −0.267 | −0.267 | 0.778 | 0.821 | −0.267 | 0.006 | 0.01 | 0.01 | 0.01 |
| 62 | −0.270 | −0.271 | 0.790 | 0.832 | −0.270 | 0.006 | 0.01 | 0.01 | 0.01 |
| 50 | −0.273 | −0.273 | 0.797 | 0.839 | −0.273 | 0.006 | 0.01 | 0.01 | 0.01 |
| 40 | −0.274 | −0.274 | 0.800 | 0.842 | −0.274 | 0.006 | 0.01 | 0.01 | 0.01 |

The three sizes side by side, as 4×4×2 / 4×4×4 / 6×6×4 cells, with about 901 / 233 / 60 kept sweeps at each temperature. A larger box whose energy stays above a smaller one's may have fallen out of equilibrium, and its entropy is then too high
| T (K) | Energy (meV/atom) | Heat capacity (k per shared site) | Strongest wave of K/Ag/Au/Tl |
| --- | --- | --- | --- |
| 40000 | 4.35 / 4.35 / 4.34 | 0.00 / 0.00 / 0.00 | 0.08 / 0.04 / 0.02 |
| 16000 | 4.34 / 4.34 / 4.34 | 0.00 / 0.00 / 0.00 | 0.08 / 0.04 / 0.02 |
| 9000 | 4.32 / 4.32 / 4.32 | 0.00 / 0.00 / 0.00 | 0.08 / 0.04 / 0.02 |
| 6000 | 4.31 / 4.30 / 4.30 | 0.00 / 0.00 / 0.00 | 0.08 / 0.04 / 0.02 |
| 4000 | 4.27 / 4.27 / 4.28 | 0.00 / 0.00 / 0.00 | 0.08 / 0.04 / 0.02 |
| 3000 | 4.24 / 4.25 / 4.25 | 0.00 / 0.00 / 0.00 | 0.08 / 0.04 / 0.02 |
| 2400 | 4.22 / 4.22 / 4.22 | 0.00 / 0.00 / 0.00 | 0.08 / 0.04 / 0.02 |
| 2000 | 4.18 / 4.19 / 4.18 | 0.01 / 0.00 / 0.01 | 0.08 / 0.04 / 0.02 |
| 1700 | 4.15 / 4.15 / 4.15 | 0.01 / 0.01 / 0.01 | 0.08 / 0.04 / 0.02 |
| 1450 | 4.12 / 4.12 / 4.11 | 0.01 / 0.01 / 0.01 | 0.08 / 0.04 / 0.02 |
| 1200 | 4.06 / 4.06 / 4.05 | 0.02 / 0.02 / 0.01 | 0.08 / 0.04 / 0.02 |
| 1050 | 4.02 / 4.01 / 4.01 | 0.02 / 0.02 / 0.02 | 0.08 / 0.04 / 0.02 |
| 900 | 3.94 / 3.94 / 3.94 | 0.03 / 0.03 / 0.03 | 0.08 / 0.04 / 0.02 |
| 780 | 3.87 / 3.87 / 3.86 | 0.04 / 0.05 / 0.04 | 0.08 / 0.04 / 0.02 |
| 680 | 3.78 / 3.77 / 3.78 | 0.06 / 0.06 / 0.06 | 0.08 / 0.04 / 0.02 |
| 600 | 3.67 / 3.67 / 3.68 | 0.08 / 0.08 / 0.08 | 0.08 / 0.04 / 0.02 |
| 520 | 3.54 / 3.53 / 3.53 | 0.12 / 0.12 / 0.12 | 0.08 / 0.04 / 0.02 |
| 450 | 3.36 / 3.35 / 3.35 | 0.19 / 0.18 / 0.17 | 0.08 / 0.04 / 0.02 |
| 390 | 3.13 / 3.13 / 3.13 | 0.26 / 0.26 / 0.22 | 0.08 / 0.04 / 0.02 |
| 340 | 2.84 / 2.85 / 2.86 | 0.38 / 0.35 / 0.35 | 0.08 / 0.04 / 0.02 |
| 300 | 2.56 / 2.57 / 2.58 | 0.48 / 0.46 / 0.46 | 0.08 / 0.04 / 0.02 |
| 260 | 2.18 / 2.19 / 2.19 | 0.64 / 0.60 / 0.59 | 0.07 / 0.04 / 0.02 |
| 251 | 2.08 / 2.08 / 2.09 | 0.66 / 0.69 / 0.65 | 0.07 / 0.04 / 0.02 |
| 241 | 1.97 / 1.97 / 1.97 | 0.69 / 0.71 / 0.65 | 0.07 / 0.04 / 0.02 |
| 232 | 1.85 / 1.85 / 1.86 | 0.70 / 0.75 / 0.69 | 0.07 / 0.04 / 0.02 |
| 225 | 1.75 / 1.77 / 1.78 | 0.76 / 0.79 / 0.75 | 0.07 / 0.04 / 0.02 |
| 212 | 1.58 / 1.59 / 1.60 | 0.81 / 0.78 / 0.77 | 0.07 / 0.04 / 0.02 |
| 203 | 1.46 / 1.46 / 1.47 | 0.79 / 0.79 / 0.80 | 0.06 / 0.04 / 0.02 |
| 195 | 1.34 / 1.34 / 1.36 | 0.85 / 0.87 / 0.76 | 0.06 / 0.04 / 0.02 |
| 183 | 1.17 / 1.18 / 1.18 | 0.87 / 0.84 / 0.79 | 0.06 / 0.03 / 0.02 |
| 174 | 1.05 / 1.04 / 1.05 | 0.84 / 0.85 / 0.81 | 0.05 / 0.03 / 0.02 |
| 170 | 0.97 / 0.99 / 0.99 | 0.85 / 0.88 / 0.78 | 0.05 / 0.03 / 0.01 |
| 164 | 0.89 / 0.90 / 0.90 | 0.83 / 0.87 / 0.72 | 0.05 / 0.03 / 0.01 |
| 154 | 0.75 / 0.77 / 0.76 | 0.82 / 0.74 / 0.75 | 0.04 / 0.03 / 0.01 |
| 145 | 0.63 / 0.64 / 0.65 | 0.78 / 0.81 / 0.55 | 0.04 / 0.02 / 0.01 |
| 125 | 0.36 / 0.38 / 0.40 | 0.62 / 0.60 / 0.41 | 0.03 / 0.02 / 0.01 |
| 105 | 0.18 / 0.19 / 0.22 | 0.42 / 0.33 / 0.21 | 0.02 / 0.01 / 0.01 |
| 90 | 0.08 / 0.10 / 0.12 | 0.24 / 0.21 / 0.14 | 0.02 / 0.01 / 0.01 |
| 75 | 0.02 / 0.04 / 0.07 | 0.14 / 0.12 / 0.09 | 0.02 / 0.01 / 0.01 |
| 62 | 0.00 / 0.02 / 0.04 | 0.01 / 0.04 / 0.04 | 0.02 / 0.01 / 0.01 |
| 50 | 0.00 / 0.00 / 0.03 | 0.01 / 0.01 / 0.02 | 0.02 / 0.01 / 0.01 |
| 40 | 0.00 / 0.00 / 0.02 | 0.00 / 0.00 / 0.01 | 0.02 / 0.01 / 0.01 |

Further known sources of error: the form of the fit or interpolation.
